# Powder patterns and thermal motion: KAsPo3, polymorph S227

DFT here is VASP in r²SCAN+rVV10.

The nominal charges in KAsPo3 are K +1, As +5 and Po -2.

Conventional cell of polymorph S227 in DFT, without thermal expansion
| Space group | a (Å) | b | c | α (°) | β | γ |
| --- | --- | --- | --- | --- | --- | --- |
| P1 | 8.490 | 8.623 | 10.976 | 90.2 | 94.1 | 104.3 |

Its highest X-ray peaks from 2θ = 3.1° to 70°, simulated for a wavelength of 1.5406 Å and lines 0.12° wide, each given by the reflection that adds the most at its top
| h k l | d (Å) | 2θ (°) | Peak's height (highest = 100) |
| --- | --- | --- | --- |
| −1 1 1 | 5.860 | 15.11 | 37 |
| 0 0 2 | 5.473 | 16.18 | 92 |
| 0 1 2 | 4.531 | 19.58 | 51 |
| 2 1 −1 | 3.284 | 27.14 | 35 |
| 2 1 1 | 3.155 | 28.26 | 100 |
| 1 −3 1 | 2.767 | 32.33 | 62 |

Mean square displacements in S227 at 300 K, in PET-MAD (Å²)
| K | As | Po |
| --- | --- | --- |
| 0.0721 | 0.0403 | 0.0516 |

Limits and warnings
Texture, absorption, anomalous scattering and diffuse scattering are left out.
The peaks' angles have no error bar, since PET-MAD's relaxed structure is too far from DFT's for their lines to be compared.
No thermal expansion could be calculated for S227, so its cell is the static one, and a warm sample's lines would shift.
For these phonons DFT's structure of S227 was relaxed afresh in PET-MAD, which changed it by 4.4% in volume and up to 1.21 Å in an atom's place. Only the thermal motion and expansion come from the result, which can differ from the search's structure too.
With the force constants interpolated between the supercell's own wave vectors, S227 has imaginary modes down to 0.47i THz, which are left out of any sum that meets them. At q = (0, 0, −1/2) in the conventional cell's reciprocal axes, interpolation gives 0.47i THz, and a supercell that holds that wave vector gives 0.22 THz. So that mode is an artefact of the interpolation. False softness tends to overstate the atoms' thermal motion, and makes other values that hang on the lowest modes less sure.
In S227 41% of the rms force at 300 K isn't harmonic, so its values at that temperature and above are rough.
No separate long-range electric term is added to the phonons, so the splitting of longitudinal from transverse optical modes is missing at Γ and rough near it.
No neutron scattering length is tabulated for Po in pymatgen, so there is no neutron pattern.

Potential
The potential here is PET-MAD (pet-mad-s v1.6.0), an open one that learned r²SCAN and covers these elements. It has no spin–orbit coupling, and no bar covers that. Po is given a mass of 208.98, and the heat and damage of radioactive decay are left out.
